# Local structure and the atoms' vibrations: Sr5Ge2Cl2, polymorph S9

The nominal charges in Sr5Ge2Cl2 are Sr +2, Ge -4 and Cl -1.

Local structure and the atoms' vibrations of polymorph S9: near contacts, from the learned potential's harmonic phonons
| Pair | Contacts in the primitive cell | Mean length (Å) | Static variance (Å²) | Thermal σ² at 20 K (Å²) | At 300 K | Range of lengths (Å) | Range of σ² at 300 K |
| --- | --- | --- | --- | --- | --- | --- | --- |
| Cl–Cl from 3.42 Å | 12 | 3.477 | 0.0031 | 0.0065 | 0.0216 | 3.422 to 3.592 | 0.0148 to 0.0348 |
| Cl–Cl from 4.43 Å | 6 | 4.523 | 0.0042 | 0.0124 | 0.0752 | 4.432 to 4.574 | 0.0535 to 0.1011 |
| Sr–Cl | 72 | 3.125 | 0.0162 | 0.0058 | 0.0263 | 3.002 to 3.555 | 0.0122 to 0.1166 |
| Sr–Ge | 96 | 3.291 | 0.0143 | 0.0038 | 0.0175 | 3.111 to 3.553 | 0.0090 to 0.0567 |
| Sr–Sr | 114 | 3.998 | 0.0733 | 0.0038 | 0.0185 | 3.500 to 4.497 | 0.0102 to 0.0327 |

The atoms' vibrations in S9, where β is the reduced partition function ratio for a nominal isotope one unit heavier than the element's mean mass
| Element | Kinetic energy at 300 K (meV) | Mean force constant (N/m) | 1000 ln β per mass unit at 300 K | At 600 K |
| --- | --- | --- | --- | --- |
| Cl | 40.24 | 42 | 1.56 | 0.39 |
| Ge | 39.96 | 68 | 0.62 | 0.16 |
| Sr | 39.65 | 61 | 0.38 | 0.10 |

Limits and warnings
The motion is harmonic, so the peaks are symmetric. These values have no error bar of their own.
In S9 54% of the rms force at 600 K isn't harmonic, so its values at that temperature and above are rough.
For Cl in S9 42% of the rms force isn't harmonic at 300 K, so that element's motion is rough from there.
No separate long-range electric term is added to the phonons, so the splitting of longitudinal from transverse optical modes is missing at Γ and rough near it.
The Sr–Sr shell has no clear end, as the next distance after 4.497 Å is 4.627 Å.
A shell ends at the widest gap in its distances that begins within 1.35 times the shortest. For loose contacts a small change of structure can move that end far, so their counts and means can't be compared between polymorphs. The Cl–Cl contacts stop at 4.574 Å, and the next is at 5.610 Å.

Wall time and hardware
The phonons, the pair distributions and the neutron spectra together, in the learned potential, for S9 (54 atoms in the cell): 61 s on one H100 and 20 CPU cores, both shared with up to five other calculations.
